# Powder patterns and thermal motion: Na2Cu4TeCl8, polymorph S39

DFT here is VASP in r²SCAN+rVV10.

The nominal charges in Na2Cu4TeCl8 are Na +1, Cu +2, Te -2 and Cl -1.

Conventional cell of polymorph S39 at 300 K, from DFT's static cell and the learned potential's expansion by zero-point and thermal motion together
| Space group | a (Å) | b | c | α (°) | β | γ |
| --- | --- | --- | --- | --- | --- | --- |
| P1 | 6.849 | 7.238 | 13.928 | 88.6 | 87.8 | 91.4 |

Its highest X-ray peaks from 2θ = 3.1° to 70°, simulated for a wavelength of 1.5406 Å and lines 0.12° wide, each given by the reflection that adds the most at its top
| h k l | d (Å) | 2θ (°) | Peak's height (highest = 100) |
| --- | --- | --- | --- |
| 0 0 2 | 6.957 | 12.71 | 100 |
| 0 1 −1 | 6.353 | 13.93 | 36 |
| 1 1 0 | 4.909 | 18.06 | 33 |
| 1 −1 2 | 4.100 | 21.66 | 33 |
| −1 2 1 | 3.151 | 28.30 | 46 |
| 2 1 0 | 3.063 | 29.14 | 35 |

Mean square displacements in S39 at 300 K, in the learned potential (Å²)
| Na | Cl | Cu | Te |
| --- | --- | --- | --- |
| 0.0396 | 0.0317 | 0.0470 | 0.0214 |

Limits and warnings
Texture, absorption, anomalous scattering and diffuse scattering are left out.
The peaks' angles have no error bar, since the learned potential's relaxed structure is too far from DFT's for their lines to be compared.
For these phonons DFT's structure of S39 was relaxed afresh in the learned potential, which changed it by 2.1% in volume and up to 0.64 Å in an atom's place. Only the thermal motion and expansion come from the result, which can differ from the search's structure too.
In S39 46% of the rms force at 300 K isn't harmonic, so its values at that temperature and above are rough.
No separate long-range electric term is added to the phonons, so the splitting of longitudinal from transverse optical modes is missing at Γ and rough near it.
